# A search for the voltage window for F1-1: Zr2Ti2Mn3Fe2Sn3F44

Its self-consistent runs, the preliminary ones and those for corrections included. Energies and band edges depend on the cutoff and k-points, and different programs and functionals share no zero
| Program | Functional | Cutoff (eV) | Cell | Å³/atom | k-points | Energy (eV) | Pressure (GPa) | Largest force (eV/Å) |
| --- | --- | --- | --- | --- | --- | --- | --- | --- |
| VASP | r2scan+rvv10 (spin) | 500 | Fe2F6 | 12.283 | 13 | −67.98417 |  | 0.0476 |
| VASP | r2scan+rvv10 (spin) | 600 | Fe2F6 | 11.911 | 10 | −68.11831 | 0.005 | 0.0015 |
| VASP | r2scan+rvv10 | 500 | Fe2F6 | 11.911 | 13 | −63.11459 |  | 0.6671 |
| VASP | r2scan+rvv10 (spin) | 500 | Fe2F6 | 11.911 | 13 | −67.98837 |  | 0.0111 |
| VASP | r2scan+rvv10 (spin) | 500 | Fe2F6 | 11.911 | 13 | −68.33049 |  | 0.1165 |
| VASP | r2scan+rvv10 (spin) | 500 | Fe4F12 | 11.911 | 16 | −136.20749 |  | 0.1382 |
| VASP | r2scan+rvv10 (spin) | 500 | Fe4F12 | 11.911 | 8 | −136.34134 |  | 0.2081 |
| VASP | r2scan+rvv10 (spin) | 500 | Fe4F12 | 11.911 | 16 | −136.43503 |  | 0.1391 |
| VASP | r2scan+rvv10 (spin) | 600 | Fe2F6 | 11.923 | 10 | −68.47519 | −0.068 | 0.0034 |
| VASP | r2scan+rvv10 (spin) | 500 | Mn4F16 | 12.759 | 8 | −160.50794 |  | 0.4167 |
| VASP | r2scan+rvv10 (spin) | 600 | Mn4F16 | 11.637 | 6 | −160.60098 | −0.051 | 0.0156 |
| VASP | r2scan+rvv10 | 500 | Mn4F16 | 11.637 | 8 | −150.71328 |  | 0.6229 |
| VASP | r2scan+rvv10 (spin) | 500 | Mn4F16 | 11.637 | 8 | −160.61194 |  | 0.0426 |
| VASP | r2scan+rvv10 (spin) | 500 | Mn4F16 | 11.637 | 10 | −160.62409 |  | 0.0873 |
| VASP | r2scan+rvv10 (spin) | 500 | Mn4F16 | 11.637 | 8 | −160.61046 |  | 0.0363 |
| VASP | r2scan+rvv10 (spin) | 500 | Mn8F32 | 11.637 | 7 | −321.16904 |  | 0.0856 |
| VASP | r2scan+rvv10 (spin) | 500 | Mn4F16 | 11.637 | 11 | −160.61376 |  | 0.0424 |
| VASP | r2scan+rvv10 (spin) | 600 | Mn4F16 | 11.637 | 27 | −160.61210 | −0.061 | 0.0689 |
| VASP | r2scan+rvv10 (spin) | 500 | Mn2F6 | 13.668 | 17 | −71.84267 |  | 0.0373 |
| VASP | r2scan+rvv10 (spin) | 600 | Mn2F6 | 12.461 | 24 | −71.87820 | −0.060 | 0.0074 |
| VASP | r2scan+rvv10 (spin) | 600 | Mn2F6 | 12.377 | 23 | −71.89518 | 0.064 | 0.0066 |
| VASP | r2scan+rvv10 (spin) | 600 | Mn2F6 | 12.377 | 68 | −71.89193 | 0.130 | 0.0760 |
| VASP | r2scan+rvv10 (spin) | 500 | Mn2F6 | 12.377 | 44 | −71.59197 |  | 1.0385 |
| VASP | r2scan+rvv10 (spin) | 500 | Mn2F6 | 12.377 | 44 | −71.88861 |  | 0.0784 |
| VASP | r2scan+rvv10 (spin) | 500 | Mn4F12 | 12.377 | 26 | −143.61460 |  | 0.4205 |
| VASP | r2scan+rvv10 (spin) | 500 | Mn4F12 | 12.377 | 26 | −143.24393 |  | 0.8805 |
| VASP | r2scan+rvv10 (spin) | 500 | Mn4F12 | 12.377 | 25 | −143.51752 |  | 0.4931 |
| VASP | r2scan+rvv10 (spin) | 500 | Mn2F6 | 12.377 | 46 | −71.87882 |  | 0.0547 |
| VASP | r2scan+rvv10 (spin) | 500 | Mn4F12 | 12.377 | 25 | −143.52435 |  | 0.5323 |
| VASP | r2scan+rvv10 (spin) | 500 | Mn2F6 | 12.377 | 46 | −71.88487 |  | 0.0517 |
| VASP | r2scan+rvv10 (spin) | 600 | Mn2F6 | 11.724 | 17 | −71.80484 | −0.011 | 0.0030 |
| VASP | r2scan+rvv10 (spin) | 600 | Mn2F6 | 12.377 | 150 | −71.89307 | 0.135 | 0.0315 |
| VASP | r2scan+rvv10 (spin) | 500 | Sn1F4 | 13.964 | 12 | −48.78320 |  | 0.0914 |
| VASP | r2scan+rvv10 | 600 | Sn1F4 | 12.741 | 12 | −48.84152 | 0.053 | 0.0199 |
| VASP | r2scan+rvv10 | 600 | Sn1F4 | 12.714 | 12 | −48.84157 | 0.002 | 0.0003 |
| VASP | r2scan+rvv10 | 600 | Sn1F4 | 12.714 | 38 | −48.84040 | −0.134 | 0.0017 |
| VASP | r2scan+rvv10 (spin) | 500 | Ti2F8 | 12.871 | 9 | −88.83157 |  | 0.1337 |
| VASP | r2scan+rvv10 | 600 | Ti2F8 | 12.195 | 9 | −88.89187 | 0.122 | 0.0317 |
| VASP | r2scan+rvv10 | 600 | Ti2F8 | 12.195 | 30 | −88.89255 | 0.163 | 0.0321 |
| VASP | r2scan+rvv10 (spin) | 500 | Zr4F16 | 12.027 | 11 | −224.07133 |  | 0.0439 |
| VASP | r2scan+rvv10 | 600 | Zr4F16 | 11.858 | 6 | −224.08646 | −0.092 | 0.0165 |
| VASP | r2scan+rvv10 | 600 | Zr4F16 | 11.858 | 32 | −224.08628 | −0.094 | 0.0166 |
| VASP | r2scan+rvv10 (spin) | 500 | Li2Sn1F6 | 10.607 | 13 | −76.54792 |  | 0.0516 |
| VASP | r2scan+rvv10 | 600 | Li2Sn1F6 | 10.466 | 13 | −76.54619 | 0.006 | 0.0014 |
| VASP | r2scan+rvv10 | 600 | Li2Sn1F6 | 10.466 | 37 | −76.54630 | −0.255 | 0.0014 |
| VASP | r2scan+rvv10 (spin) | 500 | Mn1Sn1F6 | 14.258 | 10 | −79.92128 |  | 0.1148 |
| VASP | r2scan+rvv10 (spin) | 600 | Mn1Sn1F6 | 13.551 | 6 | −79.93011 | 0.237 | 0.0217 |
| VASP | r2scan+rvv10 (spin) | 500 | Mn2Sn2F12 | 13.551 | 20 | −159.84082 |  | 0.0474 |
| VASP | r2scan+rvv10 (spin) | 500 | Mn1Sn1F6 | 13.551 | 14 | −79.95154 |  | 0.0308 |
| VASP | r2scan+rvv10 (spin) | 500 | Mn1Sn1F6 | 13.551 | 10 | −79.94590 |  | 0.0259 |
| VASP | r2scan+rvv10 (spin) | 500 | Mn2Sn2F12 | 13.551 | 5 | −159.91456 |  | 0.0368 |
| VASP | r2scan+rvv10 (spin) | 600 | Mn2Sn2F12 | 13.551 | 18 | −159.86886 | 0.168 | 0.0329 |
| VASP | r2scan+rvv10 (spin) | 500 | Mn1Ti1F6 | 13.763 | 10 | −75.32677 |  | 0.0110 |
| VASP | r2scan+rvv10 (spin) | 600 | Mn1Ti1F6 | 12.802 | 6 | −75.36116 | 0.011 | 0.0013 |
| VASP | r2scan+rvv10 (spin) | 500 | Mn2Ti2F12 | 12.802 | 20 | −150.69716 |  | 0.0423 |
| VASP | r2scan+rvv10 (spin) | 500 | Mn1Ti1F6 | 12.802 | 14 | −75.36071 |  | 0.0050 |
| VASP | r2scan+rvv10 (spin) | 500 | Mn1Ti1F6 | 12.802 | 10 | −75.36090 |  | 0.0089 |
| VASP | r2scan+rvv10 (spin) | 500 | Mn2Ti2F12 | 12.802 | 5 | −150.73260 |  | 0.0034 |
| VASP | r2scan+rvv10 (spin) | 600 | Mn1Ti1F6 | 12.802 | 40 | −75.36293 | 0.033 | 0.0013 |
| VASP | r2scan+rvv10 (spin) | 500 | Fe2F6 | 13.007 | 13 | −67.94432 |  | 0.0403 |
| VASP | r2scan+rvv10 (spin) | 600 | Fe2F6 | 11.873 | 6 | −68.11640 | −0.013 | 0.0040 |
| VASP | r2scan+rvv10 | 500 | Fe2F6 | 11.873 | 13 | −63.12322 |  | 0.6766 |
| VASP | r2scan+rvv10 (spin) | 500 | Fe2F6 | 11.873 | 13 | −67.98803 |  | 0.0093 |
| VASP | r2scan+rvv10 (spin) | 500 | Fe2F6 | 11.873 | 13 | −68.32912 |  | 0.1212 |
| VASP | r2scan+rvv10 (spin) | 500 | Fe4F12 | 11.873 | 16 | −136.19922 |  | 0.1388 |
| VASP | r2scan+rvv10 (spin) | 500 | Fe4F12 | 11.873 | 8 | −136.33968 |  | 0.2048 |
| VASP | r2scan+rvv10 (spin) | 500 | Fe4F12 | 11.873 | 16 | −136.42641 |  | 0.1443 |
| VASP | r2scan+rvv10 (spin) | 600 | Fe2F6 | 12.008 | 10 | −68.47363 | −0.001 | 0.0001 |
| VASP | r2scan+rvv10 (spin) | 500 | Zr6Fe2F30 | 11.983 | 6 | −404.17140 |  | 0.0528 |
| VASP | r2scan+rvv10 (spin) | 600 | Zr6Fe2F30 | 11.826 | 4 | −404.34215 | −0.050 | 0.0142 |
| VASP | r2scan+rvv10 | 500 | Zr6Fe2F30 | 11.826 | 6 | −398.24240 |  | 1.0083 |
| VASP | r2scan+rvv10 (spin) | 500 | Zr6Fe2F30 | 11.826 | 6 | −404.20883 |  | 0.0393 |
| VASP | r2scan+rvv10 (spin) | 500 | Zr6Fe2F30 | 11.826 | 6 | −404.20890 |  | 0.0350 |
| VASP | r2scan+rvv10 (spin) | 600 | Zr6Fe2F30 | 11.826 | 12 | −404.34462 | −0.065 | 0.0152 |
